# A pull to the peak of the stress for S1: Yb2Os3S8O24

Its self-consistent runs, the preliminary ones and those for corrections included. Energies and band edges depend on the program, functional, cutoff and k-points. This build of our DFT code has its own zero of energy, so its totals and levels can't be compared with an earlier build's, and its gaps can differ too
| Program | Functional | Cutoff (eV) | Cell | Å³/atom | k-points | Energy (eV) | Pressure (GPa) | Largest force (eV/Å) |
| --- | --- | --- | --- | --- | --- | --- | --- | --- |
| Our DFT code | r2scan+rvv10 (spin) | 500 | Yb2Os3S8O24 | 13.298 | 13 | −246.26483 | 0.431 | 0.1745 |
| Our DFT code | r2scan+rvv10 (spin) | 500 | Yb2Os3S8O24 | 13.342 | 51 | −246.26238 | 0.001 | 0.0064 |
| Our DFT code | r2scan+rvv10 (spin) | 500 | Yb2Os3S8O24 | 13.342 | 106 | −246.25933 | −0.000 | 0.0231 |
| Our DFT code | r2scan+rvv10 (spin) | 500 | Yb2Os3S8O24 | 13.400 | 74 | −246.24719 | −0.248 | 0.0024 |
| Our DFT code | r2scan+rvv10 (spin) | 500 | Yb2Os3S8O24 | 13.534 | 74 | −246.23445 | −0.746 | 0.0024 |
| Our DFT code | r2scan+rvv10 (spin) | 500 | Yb2Os3S8O24 | 13.534 | 74 | −246.23202 | −0.928 | 0.0016 |
| Our DFT code | r2scan+rvv10 (spin) | 500 | Yb2Os3S8O24 | 13.399 | 74 | −246.23882 | −0.297 | 0.0006 |
| Our DFT code | r2scan+rvv10 (spin) | 500 | Yb2Os3S8O24 | 13.399 | 74 | −246.22707 | −0.277 | 0.0023 |
| Our DFT code | r2scan+rvv10 (spin) | 500 | Yb2Os3S8O24 | 13.399 | 74 | −246.23742 | −0.179 | 0.0014 |
| Our DFT code | r2scan+rvv10 (spin) | 500 | Yb2Os3S8O24 | 13.401 | 74 | −246.24945 | −0.275 | 0.0021 |
| Our DFT code | r2scan+rvv10 (spin) | 500 | Yb2Os3S8O24 | 13.402 | 74 | −246.24945 | −0.279 | 0.0016 |
| Our DFT code | r2scan+rvv10 (spin) | 500 | Yb2Os3S8O24 | 13.575 | 74 | −246.06404 | −1.018 | 0.0011 |
| Our DFT code | r2scan+rvv10 (spin) | 500 | Yb2Os3S8O24 | 13.592 | 74 | −246.06423 | −1.067 | 0.0015 |
| Our DFT code | r2scan+rvv10 (spin) | 500 | Yb2Os3S8O24 | 13.825 | 74 | −245.52962 | −1.818 | 0.0046 |
| Our DFT code | r2scan+rvv10 (spin) | 500 | Yb2Os3S8O24 | 13.883 | 74 | −245.53259 | −1.971 | 0.0119 |
| Our DFT code | r2scan+rvv10 (spin) | 500 | Yb2Os3S8O24 | 14.158 | 74 | −244.70958 | −2.566 | 0.0103 |
| Our DFT code | r2scan+rvv10 (spin) | 500 | Yb2Os3S8O24 | 14.207 | 74 | −244.71809 | −2.682 | 0.0101 |
| Our DFT code | r2scan+rvv10 (spin) | 500 | Yb2Os3S8O24 | 14.201 | 74 | −244.71870 | −2.653 | 0.0076 |
| Our DFT code | r2scan+rvv10 (spin) | 500 | Yb2Os3S8O24 | 14.504 | 74 | −243.72150 | −3.037 | 0.0041 |
| Our DFT code | r2scan+rvv10 (spin) | 500 | Yb2Os3S8O24 | 14.544 | 74 | −243.72984 | −2.982 | 0.0032 |
| Our DFT code | r2scan+rvv10 (spin) | 500 | Yb2Os3S8O24 | 14.547 | 74 | −243.73190 | −2.981 | 0.0058 |
| Our DFT code | r2scan+rvv10 (spin) | 500 | Yb2Os3S8O24 | 14.876 | 74 | −243.03408 | −1.830 | 0.0103 |
| Our DFT code | r2scan+rvv10 (spin) | 500 | Yb2Os3S8O24 | 15.087 | 74 | −243.18423 | −1.782 | 0.0052 |
| Our DFT code | r2scan+rvv10 (spin) | 500 | Yb2Os3S8O24 | 15.252 | 74 | −243.21569 | −1.986 | 0.0066 |
| Our DFT code | r2scan+rvv10 (spin) | 500 | Yb2Os3S8O24 | 15.249 | 74 | −243.21638 | −1.956 | 0.0113 |
| Our DFT code | r2scan+rvv10 (spin) | 500 | Yb2Os3S8O24 | 14.376 | 74 | −244.23858 | −2.891 | 0.0070 |
| Our DFT code | r2scan+rvv10 (spin) | 500 | Yb2Os3S8O24 | 14.713 | 74 | −243.40382 | −1.847 | 0.0090 |
| Our DFT code | r2scan+rvv10 (spin) | 500 | Yb2Os3S8O24 | 14.899 | 74 | −243.51795 | −1.826 | 0.0033 |
| Our DFT code | r2scan+rvv10 (spin) | 500 | Yb2Os3S8O24 | 15.019 | 74 | −243.54552 | −1.826 | 0.0061 |
| Our DFT code | r2scan+rvv10 (spin) | 500 | Yb2Os3S8O24 | 15.066 | 74 | −243.54931 | −1.874 | 0.0062 |
| Our DFT code | r2scan+rvv10 (spin) | 500 | Yb2Os3S8O24 | 15.057 | 74 | −243.54854 | −1.854 | 0.0122 |
| Our DFT code | r2scan+rvv10 (spin) | 500 | Yb2Os3S8O24 | 14.462 | 74 | −243.98729 | −2.954 | 0.0027 |
| Our DFT code | r2scan+rvv10 (spin) | 500 | Yb2Os3S8O24 | 14.631 | 74 | −243.47551 | −2.961 | 0.0045 |
| Our DFT code | r2scan+rvv10 (spin) | 500 | Yb2Os3S8O24 | 14.647 | 74 | −243.47856 | −2.926 | 0.0057 |
